# Excerpts of the magnetic runs: AlAsXeO5 (part 1 of 3)

These runs are our DFT code's, and start from VASP's structure. Unless another functional is named they are based on r²SCAN, with a Hubbard U where the polymorph has one.

The nominal charges in AlAsXeO5 are Al +3, As +5, Xe +2 and O -2.

Starting structure, polymorph S1, as r²SCAN+rVV10 relaxed it
atoms  volume (Å³ an atom)
64     19.740

The state that goes on, after relaxation of the cell and atoms in r²SCAN+D4, polymorph S1
state    atoms  volume (Å³ an atom)  space group  E (eV)        gap (eV)  moments (μB)
start 1  64     20.207               Cm           -109296.3195  2.078     O |m| 0.00 to 0.57

The primitive cell to which the supercells and wavevectors below refer, and its spins, polymorph S1
a =   5.5406   0.0004  -0.0052  (Å; length 5.541)
b =  -0.0011   9.6121   0.0077  (Å; length 9.612)
c =  -2.7469  -4.3394  24.2826  (Å; length 24.820)
element  fractional position   moment (μB)
O        0.7565 0.0912 0.0270  +0.57
O        0.9821 0.2951 0.4814  +0.57
O        0.4576 0.7736 0.4323  +0.57
O        0.2811 0.6129 0.0763  +0.57

Collinear spin orders in r²SCAN, polymorph S1, with each oxygen molecule as one spin at its centre: the lowest 14 of 20, each against parallel spins in its own supercell (rows of the matrix on the primitive cell)
supercell    spins     above parallel (meV a primitive cell)  gap (eV)
100/010/001  udud      -0.440                                 2.08
100/010/001  uudd      -0.439                                 2.08
101/010/002  ududdudu  -0.435                                 2.10
101/011/002  udddduuu  -0.434                                 2.09
101/011/002  uuuddddu  -0.434                                 2.09
101/010/002  udddduuu  -0.434                                 2.10
101/010/002  uuuddddu  -0.434                                 2.10
101/011/002  uduududd  -0.434                                 2.09
101/011/002  uududdud  -0.434                                 2.09
101/010/002  uuuudddd  -0.434                                 2.10
100/011/002  udddduuu  -0.222                                 2.08
100/011/002  uuuddddu  -0.222                                 2.08
100/011/002  uuuudddd  -0.221                                 2.08
100/011/002  ududdudu  -0.220                                 2.08

The order that is called the lowest from here on, polymorph S1
udud in 100/010/001

Heisenberg fit, E = −Σ J s·s′ over pairs of unit spins within 13.61 Å, polymorph S1: 20 orders, rms energy 0.341 meV, rms miss of an order that is left out 0.002 meV
pair  distance (Å)  pairs a cell  J (meV)         error (meV)
O–O   5.54–5.55     12            -0.027          0.000
O–O   9.60–9.61     12            -0.000          0.000
O–O   9.83–9.83     1             not determined
O–O   9.85–9.85     1             not determined
O–O   11.08–11.09   12            -0.000          0.000
O–O   11.28–11.29   6             -0.000          0.000
O–O   11.30–11.31   6             -0.000          0.000

Our DFT code, HSE06, polymorph S1, the lowest order, run in supercell 100/010/001
Crystal: 64 atoms, lattice volume = 1293.251 Å³
Magnetization: 0.0000 μB (224.0000 up, 224.0000 down)
Absolute magnetization: 8.3091 μB (∫|ρ↑−ρ↓|, with the PAW one-centre terms)
E sigma→0 (E₀):  -109072.473328 eV

Our DFT code, HSE06, polymorph S1, a rival (uudd in 100/010/001), run in supercell 100/010/001
Crystal: 64 atoms, lattice volume = 1293.251 Å³
Magnetization: 0.0000 μB (224.0000 up, 224.0000 down)
Absolute magnetization: 8.3091 μB (∫|ρ↑−ρ↓|, with the PAW one-centre terms)
E sigma→0 (E₀):  -109072.473328 eV

That rival above the lowest order, polymorph S1. It is the closest among the orders that fit one supercell with the lowest, kept their moments before the hybrid and differ from it in the fitted pairs' alignments. The hybrid's difference is rounded to a hundredth of a meV
functional  meV a primitive cell
r²SCAN      0.001
HSE06       0.000

Classical Monte Carlo on the fitted couplings, without anisotropy, polymorph S1. Those that aren't determined keep the damped fit's own values. The order parameter m is the root of the spins' share in their strongest wavevector, and the other columns are the largest cell's. χ is from the net moment's mean square with nothing subtracted, so in a cell with a net moment it grows with the cell
T (K)   m, 480 spins  m, 1792 spins  m, 3840 spins  C (k_B a spin)  χ (μB/T a spin)  net moment / saturation  wavevector
0.0157  0.733         0.608          0.584          1.06            0.27             0.002                    0.35 0 0.25
0.0208  0.741         0.561          0.546          0.95            0.297            0.002                    0.35 0 0.75
0.0276  0.694         0.498          0.522          1.12            0.33             0.003                    0.35 0 0.75
0.0366  0.699         0.537          0.620          1.19            0.298            0.003                    0.35 0 0.75
0.0486  0.701         0.519          0.493          1.13            0.324            0.004                    0.35 0 0.25
0.0644  0.647         0.499          0.480          1.00            0.283            0.004                    0.35 0 0.25
0.0855  0.580         0.432          0.413          1.64            0.291            0.004                    0.35 0 0.5
0.114   0.402         0.253          0.188          1.29            0.332            0.005                    0.35 0 0
0.151   0.269         0.161          0.115          0.77            0.299            0.006                    0.35 0 0.25
0.2     0.227         0.128          0.092          0.60            0.284            0.007                    0.35 0 0.75

Peaks in that Monte Carlo, polymorph S1
spins  peak of m's variance (K)  maximum of smoothed C (K)  its height (k_B a spin)
480    0.02                      0.106                      1.99
1792   0.01                      0.0985                     1.67
3840   0.05                      0.0985                     2.05
peak of m's variance for 8 sets of couplings drawn from the fit's errors, each cooled through half as many temperatures, 480 spins (K): 0.04, 0.03, 0.02, 0.03, 0.01, 0.02, 0.01, 0.03
their standard deviation (K): 0.01
m at the lowest temperature (0.0127 K), from the smallest cell to the largest: 0.768, 0.611, 0.614
the largest cell's strongest wavevector at the 20 temperatures below the peak: 0.35 0 0 at 7; 0.35 0 0.75 at 5; 0.35 0 0.25 at 4; 0.35 0 0.5 at 4
its highest m there: 0.640, too low to establish an order with one wavevector

The lowest order after its own relaxation in r²SCAN+D4, polymorph S1
state         atoms  volume (Å³ an atom)  space group  E (eV)         gap (eV)  moments (μB)
lowest order  64     20.207               Cm           -109296.31994  2.099     O |m| 0.00 to 0.57


Our DFT code, the lowest of the runs with spin–orbit coupling, polymorph S1. Fully relativistic potentials give this energy a zero of its own
Magnetization: |M| = 0.0000 μB,  M = (+0.0000, -0.0000, -0.0000) μB
E sigma→0 (E₀):  -109273.525189 eV



Our DFT code, high-frequency dielectric tensor by linear response in HSE06, polymorph S1, and the hybrid's share of exact exchange
  2.233   -0.000    0.000
 -0.000    2.260    0.003
  0.000    0.003    2.207
3 / trace = 3 / 6.701 = 0.448
Our DFT code warned that the k-mesh looks too coarse for this response.

On the structure relaxed in r2SCAN+EpsX+D4, polymorph S1 (64 atoms, P-1, 19.617 Å³ an atom). The gaps are between the points of a coarse k-mesh, and so are upper limits
method and order                E (eV)         gap (eV)  net moment (μB)  moments (μB)
r2SCAN+EpsX+D4, lowest order    -109263.05801  6.851     0.0              O |m| 0.00 to 0.57
r2SCAN+EpsX+D4, parallel spins  -109263.0579   6.833     8.0              O |m| 0.00 to 0.57
HSE06+D4, lowest order          -109081.26268  3.696     0.0              O |m| 0.00 to 0.54

The lowest order's own cell after that relaxation, and its moments over 0.3 μB, polymorph S1
a =   5.5009   0.0005  -0.0048  (Å; length 5.501)
b =  -0.0009   9.5309   0.0002  (Å; length 9.531)
c =  -2.7259  -4.3213  23.9486  (Å; length 24.488)
element  fractional position   moment (μB)
O        0.7570 0.0917 0.0283  +0.57
O        0.9817 0.2945 0.4800  -0.57
O        0.4574 0.7726 0.4315  +0.57
O        0.2813 0.6136 0.0768  -0.57
O        0.2568 0.5917 0.0279  -0.57
O        0.4818 0.7944 0.4804  +0.57
O        0.9572 0.2722 0.4312  -0.57
O        0.7815 0.1139 0.0772  +0.57

Starting structure, polymorph S123, as r²SCAN+rVV10 relaxed it
atoms  volume (Å³ an atom)
48     20.986

The state that goes on, after relaxation of the cell and atoms in r²SCAN+D4, polymorph S123
state    atoms  volume (Å³ an atom)  space group  E (eV)        gap (eV)  moments (μB)
start 1  48     21.704               P1           -81971.69058  3.125     O |m| 0.00 to 0.57

The primitive cell to which the supercells and wavevectors below refer, and its spins, polymorph S123
a =   5.6494   0.0013   0.0102  (Å; length 5.649)
b =  -2.8129  12.9687  -0.0998  (Å; length 13.271)
c =  -2.4829  -0.8829  14.2210  (Å; length 14.463)
element  fractional position   moment (μB)
O        0.7054 0.5586 0.6571  +0.57
O        0.5013 0.2010 0.7646  +0.57
O        0.0525 0.4370 0.7645  +0.57

Collinear spin orders in r²SCAN, polymorph S123, with each oxygen molecule as one spin at its centre: the lowest 14 of 33, each against parallel spins in its own supercell (rows of the matrix on the primitive cell)
supercell    spins   above parallel (meV a primitive cell)  gap (eV)
101/011/002  uudddu  -0.503                                 3.18
110/020/001  uudddu  -0.503                                 3.18
200/010/001  uudddu  -0.502                                 3.18
101/010/002  uudddu  -0.502                                 3.18
101/011/002  uddduu  -0.022                                 3.18
101/010/002  uddduu  -0.022                                 3.18
110/020/001  uddduu  -0.022                                 3.18
200/010/001  uddduu  -0.021                                 3.18
100/020/001  uuuddd  0.000                                  3.12
100/011/002  uuuddd  0.000                                  3.12
100/010/002  uuuddd  0.001                                  3.12
100/011/002  uddduu  0.528                                  3.17
100/010/001  udd     0.529                                  3.17
100/020/001  uddduu  0.529                                  3.17

The order that is called the lowest from here on, polymorph S123
uudddu in 101/010/002
It lies 0.000 meV a primitive cell above uudddu in 101/011/002, and is taken because a near-tie goes to the earlier supercell in a fixed list, and to parallel spins.





No Monte Carlo for polymorph S123, as the fit doesn't determine the couplings: it misses an order that is left out by over two fifths of the rms energy
range of the orders' energies, a spin, over k_B (K): 6.3

The lowest order after its own relaxation in r²SCAN+D4, polymorph S123. A supercell has its own k-mesh, so this energy doesn't compare with the primitive cell's
state         atoms  volume (Å³ an atom)  space group  E (eV)         gap (eV)  moments (μB)
lowest order  96     21.704               P1           -163943.38533  3.186     O |m| 0.00 to 0.57


Our DFT code, the lowest of the runs with spin–orbit coupling, polymorph S123. Fully relativistic potentials give this energy a zero of its own
Magnetization: |M| = 0.0000 μB,  M = (-0.0000, -0.0000, +0.0000) μB
E sigma→0 (E₀):  -163909.453114 eV

Our DFT code, high-frequency dielectric response in HSE06, polymorph S123
The run left the spins that it started with, so it sets no share of exact exchange, and the final method is HSE06+D4.

On the structure relaxed in HSE06+D4, polymorph S123 (96 atoms, P1, 21.512 Å³ an atom). The gaps are between the points of a coarse k-mesh, and so are upper limits
method and order          E (eV)         gap (eV)  net moment (μB)  moments (μB)
HSE06+D4, lowest order    -163621.9843   5.054     0.0              O |m| 0.00 to 0.56
HSE06+D4, parallel spins  -163620.18299  4.19      4.0              O |m| 0.00 to 0.56
runs in which some moments turned over or changed size, to under a third, and which so ended in another state than they started in: the second row
runs in which an O₂ molecule lost its spin, a fault of convergence that leaves the energy too high and can make the gap far too small: the second row

The lowest order's own cell after that relaxation, and its moments over 0.3 μB, polymorph S123
a =  11.2885   0.0005   0.0114  (Å; length 11.288)
b =   2.8128 -12.9159   0.0344  (Å; length 13.219)
c =  -3.1526   0.8097 -14.1695  (Å; length 14.539)
element  fractional position   moment (μB)
O        0.0295 0.4387 0.3578  +0.56
O        0.8738 0.7933 0.2443  +0.56
O        0.6476 0.5595 0.2404  -0.56
O        0.0172 0.3863 0.4156  +0.56
O        0.8956 0.7123 0.2797  +0.55
O        0.7502 0.5099 0.2558  -0.55
O        0.5295 0.4387 0.3578  -0.56
O        0.3738 0.7933 0.2443  -0.56
O        0.1476 0.5595 0.2404  +0.56
O        0.5172 0.3863 0.4156  -0.56
O        0.3956 0.7123 0.2797  -0.55
O        0.2502 0.5099 0.2558  +0.55

Starting structure, polymorph S147, as r²SCAN+rVV10 relaxed it
atoms  volume (Å³ an atom)
64     21.793

The state that goes on, after relaxation of the cell and atoms in r²SCAN+D4, polymorph S147
state    atoms  volume (Å³ an atom)  space group  E (eV)         gap (eV)  moments (μB)
start 1  64     21.904               P1           -109295.52471  2.811     O |m| 0.00 to 0.57

The primitive cell to which the supercells and wavevectors below refer, and its spins, polymorph S147
a =   5.6492   0.0080  -0.0040  (Å; length 5.649)
b =   2.7079  16.7438   0.2514  (Å; length 16.963)
c =   0.0029   8.6672  14.9548  (Å; length 17.285)
element  fractional position   moment (μB)
O        0.8477 0.2437 0.2142  +0.57
O        0.3874 0.2399 0.0244  +0.57
O        0.9074 0.2623 0.7122  +0.57
O        0.4028 0.2650 0.6446  +0.57

Collinear spin orders in r²SCAN, polymorph S147, with each oxygen molecule as one spin at its centre: the lowest 14 of 32, each against parallel spins in its own supercell (rows of the matrix on the primitive cell)
supercell    spins     above parallel (meV a primitive cell)  gap (eV)
100/010/001  udud      -9.261                                 2.99
100/010/002  udduduud  -9.260                                 2.99
100/010/001  uddu      -9.250                                 2.99
100/010/002  ududdudu  -9.249                                 2.99
100/010/002  uduuudud  -8.119                                 2.92
100/010/002  uduududu  -8.110                                 2.92
100/010/002  udduuddd  -8.110                                 2.92
100/010/001  uduu      -6.978                                 2.92
100/010/002  udddduuu  -6.977                                 2.92
100/010/001  uddd      -6.971                                 2.92
100/010/002  uduududd  -6.971                                 2.92
101/010/002  uuuddddu  -5.861                                 2.94
110/020/001  uududdud  -5.856                                 2.94
101/010/002  uududdud  -5.822                                 2.94

The order that is called the lowest from here on, polymorph S147
udud in 100/010/001


Our DFT code, HSE06, polymorph S147, the lowest order, run in supercell 100/010/001
Crystal: 64 atoms, lattice volume = 1401.836 Å³
Magnetization: 0.0000 μB (224.0000 up, 224.0000 down)
Absolute magnetization: 8.2712 μB (∫|ρ↑−ρ↓|, with the PAW one-centre terms)
E sigma→0 (E₀):  -109072.502925 eV

Our DFT code, HSE06, polymorph S147, a rival (uddu in 100/010/001), run in supercell 100/010/001
Crystal: 64 atoms, lattice volume = 1401.836 Å³
Magnetization: 0.0000 μB (224.0000 up, 224.0000 down)
Absolute magnetization: 8.2717 μB (∫|ρ↑−ρ↓|, with the PAW one-centre terms)
E sigma→0 (E₀):  -109072.502917 eV

That rival above the lowest order, polymorph S147. It is the closest among the orders that fit one supercell with the lowest, kept their moments before the hybrid and differ from it in the fitted pairs' alignments. The hybrid's difference is rounded to a hundredth of a meV
functional  meV a primitive cell
r²SCAN      0.011
HSE06       0.010
other orders that lie below that rival in r²SCAN and weren't run in HSE06: 1, the nearest within 0.001 meV of the lowest



The lowest order after its own relaxation in r²SCAN+D4, polymorph S147
state         atoms  volume (Å³ an atom)  space group  E (eV)         gap (eV)  moments (μB)
lowest order  64     21.87                P1           -109295.58713  3.104     O |m| 0.00 to 0.57



Our DFT code, the lowest of the runs with spin–orbit coupling, polymorph S147. Fully relativistic potentials give this energy a zero of its own
Magnetization: |M| = 0.0001 μB,  M = (-0.0000, -0.0001, -0.0000) μB
E sigma→0 (E₀):  -109273.000174 eV

Our DFT code, high-frequency dielectric tensor by linear response in HSE06, polymorph S147, and the hybrid's share of exact exchange
  2.152   -0.001    0.000
 -0.001    2.113    0.040
  0.000    0.040    2.122
3 / trace = 3 / 6.387 = 0.47
Our DFT code warned that the k-mesh looks too coarse for this response.

On the structure relaxed in r2SCAN+EpsX+D4, polymorph S147 (64 atoms, P1, 21.46 Å³ an atom). The gaps are between the points of a coarse k-mesh, and so are upper limits
method and order                E (eV)         gap (eV)  net moment (μB)  moments (μB)
r2SCAN+EpsX+D4, lowest order    -109260.75912  8.849     0.0              O |m| 0.00 to 0.57
r2SCAN+EpsX+D4, parallel spins  -109260.7073   8.343     8.0              O |m| 0.00 to 0.57
HSE06+D4, lowest order          -109080.73819  4.945     0.0              O |m| 0.00 to 0.54

The lowest order's own cell after that relaxation, and its moments over 0.3 μB, polymorph S147
a =   5.6215   0.0127  -0.0075  (Å; length 5.622)
b =   2.7090  16.4056   0.2294  (Å; length 16.629)
c =   0.0010   8.4723  15.0182  (Å; length 17.243)
element  fractional position   moment (μB)
O        0.8813 0.2445 0.2203  +0.57
O        0.4017 0.2428 0.0271  -0.57
O        0.4057 0.2806 0.0689  -0.57
O        0.9121 0.2735 0.1446  +0.57
O        0.9164 0.2339 0.7219  +0.56
O        0.3943 0.2763 0.6528  -0.56
O        0.3694 0.3278 0.6811  -0.57
O        0.8792 0.3082 0.7159  +0.57

Starting structure, polymorph S17, as r²SCAN+rVV10 relaxed it
atoms  volume (Å³ an atom)
64     20.800

The state that goes on, after relaxation of the cell and atoms in r²SCAN+D4, polymorph S17
state    atoms  volume (Å³ an atom)  space group  E (eV)         gap (eV)  moments (μB)
start 1  64     21.176               C2/m         -109296.31273  2.329     O |m| 0.00 to 0.57

The primitive cell to which the supercells and wavevectors below refer, and its spins, polymorph S17
a =   5.5365  -0.0000  -0.0025  (Å; length 5.537)
b =  -0.0000   9.5979   0.1363  (Å; length 9.599)
c =  -2.7585  -4.3714  25.4431  (Å; length 25.963)
element  fractional position   moment (μB)
O        0.7616 0.1129 0.0374  +0.57
O        0.9778 0.2964 0.4696  +0.57
O        0.4543 0.7767 0.4227  +0.57
O        0.2854 0.6328 0.0851  +0.57

Collinear spin orders in r²SCAN, polymorph S17, with each oxygen molecule as one spin at its centre: the lowest 14 of 18, each against parallel spins in its own supercell (rows of the matrix on the primitive cell)
supercell    spins     above parallel (meV a primitive cell)  gap (eV)
101/010/002  ududdudu  -0.440                                 2.35
101/011/002  ududdudu  -0.440                                 2.34
101/010/002  uuuddddu  -0.440                                 2.35
101/010/002  uduududd  -0.440                                 2.35
101/010/002  uuuudddd  -0.439                                 2.35
101/011/002  uuuudddd  -0.439                                 2.34
100/010/001  udud      -0.429                                 2.34
100/010/001  uudd      -0.428                                 2.34
100/011/002  udduduud  -0.216                                 2.34
100/011/002  uuuudddd  -0.215                                 2.34
100/011/002  uududdud  -0.215                                 2.34
100/011/002  uduududd  -0.215                                 2.34
100/011/002  ududdudu  -0.215                                 2.34
100/010/001  uuud      -0.215                                 2.33

The order that is called the lowest from here on, polymorph S17
udud in 100/010/001
It lies 0.011 meV a primitive cell above ududdudu in 101/010/002, and is taken because a near-tie goes to the earlier supercell in a fixed list, and to parallel spins.

Heisenberg fit, E = −Σ J s·s′ over pairs of unit spins within 13.61 Å, polymorph S17: 18 orders, rms energy 0.329 meV, rms miss of an order that is left out 0.004 meV
pair  distance (Å)  pairs a cell  J (meV)  error (meV)
O–O   5.54–5.54     12            -0.028   0.000
O–O   9.59–9.60     12            0.000    0.000
O–O   9.81–9.82     2             -0.000   0.000
O–O   11.07–11.08   12            -0.000   0.000
O–O   11.25–11.27   6             0.000    0.000
O–O   11.27–11.27   4             0.000    0.000
O–O   11.29–11.29   2             0.000    0.000

Our DFT code, HSE06, polymorph S17, the lowest order, run in supercell 100/010/001
Crystal: 64 atoms, lattice volume = 1355.239 Å³
Magnetization: 0.0000 μB (224.0000 up, 224.0000 down)
Absolute magnetization: 8.3098 μB (∫|ρ↑−ρ↓|, with the PAW one-centre terms)
E sigma→0 (E₀):  -109072.686287 eV

Our DFT code, HSE06, polymorph S17, a rival (uudd in 100/010/001), run in supercell 100/010/001
Crystal: 64 atoms, lattice volume = 1355.239 Å³
Magnetization: 0.0000 μB (224.0000 up, 224.0000 down)
Absolute magnetization: 8.3098 μB (∫|ρ↑−ρ↓|, with the PAW one-centre terms)
E sigma→0 (E₀):  -109072.686287 eV

That rival above the lowest order, polymorph S17. It is the closest among the orders that fit one supercell with the lowest, kept their moments before the hybrid and differ from it in the fitted pairs' alignments. The hybrid's difference is rounded to a hundredth of a meV
functional  meV a primitive cell
r²SCAN      0.001
HSE06       0.000
other orders that lie below that rival in r²SCAN and weren't run in HSE06: 6, the nearest within 0.010 meV of the lowest

Classical Monte Carlo on the fitted couplings, without anisotropy, polymorph S17. The order parameter m is the root of the spins' share in their strongest wavevector, and the other columns are the largest cell's. χ is from the net moment's mean square with nothing subtracted, so in a cell with a net moment it grows with the cell
T (K)   m, 480 spins  m, 896 spins  m, 3840 spins  C (k_B a spin)  χ (μB/T a spin)  net moment / saturation  wavevector
0.0215  0.760         0.730         0.616          0.90            0.263            0.002                    0.35 0 0.5
0.0285  0.707         0.738         0.537          1.20            0.294            0.003                    0.35 0 0.25
0.0379  0.761         0.689         0.597          1.00            0.283            0.003                    0.35 0 0
0.0502  0.693         0.721         0.491          1.06            0.296            0.003                    0.35 0 0
0.0667  0.667         0.682         0.479          0.89            0.287            0.004                    0.35 0 0.75
0.0885  0.621         0.579         0.443          1.50            0.291            0.004                    0.35 0 0.5
0.117   0.479         0.465         0.296          2.45            0.321            0.005                    0.35 0 0.25
0.156   0.313         0.249         0.136          0.98            0.3              0.006                    0.35 0 0.75
0.207   0.241         0.184         0.099          0.74            0.254            0.006                    0.35 0 0.5
0.275   0.207         0.160         0.084          0.44            0.253            0.007                    0.35 0 0

Peaks in that Monte Carlo, polymorph S17
spins  peak of m's variance (K)  maximum of smoothed C (K)  its height (k_B a spin)
480    0.01                      0.109                      1.94
896    0.03                      0.117                      1.89
3840   0.07                      0.117                      2.14
peak of m's variance for 8 sets of couplings drawn from the fit's errors, each cooled through half as many temperatures, 480 spins (K): 0.03, 0.07, 0.02, 0.04, 0.03, 0.02, 0.02, 0.02
their standard deviation (K): 0.02
m at the lowest temperature (0.0131 K), from the smallest cell to the largest: 0.815, 0.724, 0.682
the largest cell's strongest wavevector at the 24 temperatures below the peak: 0.35 0 0 at 7; 0.35 0 0.75 at 6; 0.35 0 0.5 at 6; 0.35 0 0.25 at 5
its highest m there: 0.682, too low to establish an order with one wavevector

The lowest order after its own relaxation in r²SCAN+D4, polymorph S17
state         atoms  volume (Å³ an atom)  space group  E (eV)         gap (eV)  moments (μB)
lowest order  64     21.176               C2/m         -109296.31316  2.355     O |m| 0.00 to 0.57


Our DFT code, the lowest of the runs with spin–orbit coupling, polymorph S17. Fully relativistic potentials give this energy a zero of its own
Magnetization: |M| = 0.0000 μB,  M = (+0.0000, +0.0000, -0.0000) μB
E sigma→0 (E₀):  -109273.616878 eV

